# A search for the full decomposition for S1: Be3V3Cu2IO12

Its self-consistent runs, the preliminary ones and those for corrections included. Energies and band edges depend on the cutoff and k-points, and different programs and functionals share no zero
| Program | Functional | Cutoff (eV) | Cell | Å³/atom | k-points | Energy (eV) | Pressure (GPa) | Largest force (eV/Å) |
| --- | --- | --- | --- | --- | --- | --- | --- | --- |
| VASP | r2scan+rvv10 (spin) | 500 | Be2O2 | 6.847 | 24 | −32.26271 |  | 0.0221 |
| VASP | r2scan+rvv10 | 600 | Be2O2 | 6.851 | 21 | −32.26701 | −0.002 | 0.0005 |
| VASP | r2scan+rvv10 | 600 | Be2O2 | 6.851 | 64 | −32.26726 | −0.002 | 0.0002 |
| VASP | r2scan+rvv10 (spin) | 500 | Cu5I7 | 30.752 | 8 | −225.59330 |  | 0.0326 |
| VASP | r2scan+rvv10 | 600 | Cu5I7 | 29.377 | 11 | −225.70404 | 0.020 | 0.0040 |
| VASP | r2scan+rvv10 (spin) | 500 | Cu5I7 | 29.377 | 18 | −225.70570 |  | 0.0212 |
| VASP | r2scan+rvv10 | 500 | Cu5I7 | 29.377 | 18 | −225.70570 |  | 0.0212 |
| VASP | r2scan+rvv10 (spin) | 500 | Cu5I7 | 29.377 | 18 | −225.70570 |  | 0.0211 |
| VASP | r2scan+rvv10 (spin) | 500 | Cu5I7 | 29.377 | 26 | −225.70362 |  | 0.0224 |
| VASP | r2scan+rvv10 (spin) | 500 | Cu5I7 | 29.377 | 18 | −225.70570 |  | 0.0213 |
| VASP | r2scan+rvv10 | 600 | Cu5I7 | 29.377 | 50 | −225.67132 | −0.054 | 0.0171 |
| VASP | r2scan+rvv10 (spin) | 500 | V2Cu1O6 | 10.893 | 31 | −96.20524 |  | 0.5282 |
| VASP | r2scan+rvv10 (spin) | 600 | V2Cu1O6 | 10.672 | 31 | −96.25779 | 0.059 | 0.0121 |
| VASP | r2scan+rvv10 (spin) | 600 | V2Cu1O6 | 10.672 | 148 | −96.25689 | 0.232 | 0.0130 |
| VASP | r2scan+rvv10 | 500 | V2Cu1O6 | 10.672 | 58 | −95.91132 |  | 0.3568 |
| VASP | r2scan+rvv10 (spin) | 500 | V2Cu1O6 | 10.672 | 58 | −96.22369 |  | 0.0235 |
| VASP | r2scan+rvv10 (spin) | 500 | V4Cu2O12 | 10.672 | 30 | −192.45798 |  | 0.0434 |
| VASP | r2scan+rvv10 (spin) | 500 | V4Cu2O12 | 10.672 | 31 | −192.47181 |  | 0.0433 |
| VASP | r2scan+rvv10 (spin) | 500 | V2Cu1O6 | 10.672 | 61 | −96.22384 |  | 0.0229 |
| VASP | r2scan+rvv10 (spin) | 600 | V4Cu2O12 | 10.672 | 62 | −192.53384 | 0.183 | 0.0556 |
| VASP | r2scan+rvv10 (spin) | 500 | Be8V4 | 9.655 | 10 | −100.74866 |  | 0.0625 |
| VASP | r2scan+rvv10 (spin) | 600 | Be8V4 | 9.613 | 10 | −100.79530 | 0.108 | 0.0130 |
| VASP | r2scan+rvv10 | 500 | Be8V4 | 9.613 | 30 | −100.73245 |  | 0.0644 |
| VASP | r2scan+rvv10 (spin) | 500 | Be8V4 | 9.613 | 30 | −100.75862 |  | 0.0473 |
| VASP | r2scan+rvv10 (spin) | 500 | Be8V4 | 9.613 | 30 | −100.73245 |  | 0.0643 |
| VASP | r2scan+rvv10 (spin) | 500 | Be8V4 | 9.613 | 30 | −100.77327 |  | 0.0480 |
| VASP | r2scan+rvv10 (spin) | 500 | Be8V4 | 9.613 | 30 | −100.69391 |  | 0.1776 |
| VASP | r2scan+rvv10 (spin) | 500 | Be16V8 | 9.613 | 39 | −201.53653 |  | 0.0368 |
| VASP | r2scan+rvv10 (spin) | 500 | Be16V8 | 9.613 | 39 | −201.53576 |  | 0.0529 |
| VASP | r2scan+rvv10 (spin) | 600 | Be8V4 | 9.613 | 48 | −100.82973 | 0.722 | 0.0614 |
| VASP | r2scan+rvv10 (spin) | 500 | V9Cu1 | 13.094 | 16 | −152.61177 |  | 0.0622 |
| VASP | r2scan+rvv10 | 600 | V9Cu1 | 12.957 | 23 | −152.73146 | −0.039 | 0.0011 |
| VASP | r2scan+rvv10 (spin) | 500 | V9Cu1 | 12.957 | 56 | −152.58359 |  | 0.0308 |
| VASP | r2scan+rvv10 | 500 | V9Cu1 | 12.957 | 56 | −152.58359 |  | 0.0264 |
| VASP | r2scan+rvv10 (spin) | 500 | V9Cu1 | 12.957 | 56 | −152.58359 |  | 0.0297 |
| VASP | r2scan+rvv10 (spin) | 500 | V9Cu1 | 12.957 | 56 | −152.58359 |  | 0.0326 |
| VASP | r2scan+rvv10 (spin) | 500 | V9Cu1 | 12.957 | 56 | −152.58359 |  | 0.0325 |
| VASP | r2scan+rvv10 (spin) | 500 | V9Cu1 | 12.957 | 56 | −152.58359 |  | 0.0302 |
| VASP | r2scan+rvv10 | 600 | V9Cu1 | 12.957 | 98 | −152.67857 | 0.041 | 0.0412 |
| VASP | r2scan+rvv10 | 600 | V9Cu1 | 12.963 | 98 | −152.69076 | 0.015 | 0.0031 |
| VASP | r2scan+rvv10 (spin) | 500 | V1I2 | 34.829 | 12 | −67.00402 |  | 0.0287 |
| VASP | r2scan+rvv10 (spin) | 600 | V1I2 | 32.623 | 7 | −67.04397 | −0.036 | 0.0019 |
| VASP | r2scan+rvv10 | 500 | V1I2 | 32.623 | 12 | −64.84533 |  | 0.2766 |
| VASP | r2scan+rvv10 (spin) | 500 | V1I2 | 32.623 | 12 | −67.02643 |  | 0.0039 |
| VASP | r2scan+rvv10 (spin) | 500 | V2I4 | 32.623 | 13 | −134.05242 |  | 0.0858 |
| VASP | r2scan+rvv10 (spin) | 500 | V1I2 | 32.623 | 14 | −67.02769 |  | 0.0045 |
| VASP | r2scan+rvv10 (spin) | 500 | V2I4 | 32.623 | 7 | −134.05468 |  | 0.0042 |
| VASP | r2scan+rvv10 (spin) | 500 | V2I4 | 32.623 | 16 | −134.05152 |  | 0.0846 |
| VASP | r2scan+rvv10 (spin) | 600 | V2I4 | 32.224 | 7 | −134.08491 | −0.065 | 0.0138 |
| VASP | r2scan+rvv10 (spin) | 600 | V2I4 | 32.224 | 36 | −134.10337 | −0.071 | 0.0080 |
| VASP | r2scan+rvv10 (spin) | 500 | Be4V2 | 9.683 | 10 | −50.38065 |  | 0.0000 |
| VASP | r2scan+rvv10 (spin) | 600 | Be4V2 | 9.580 | 10 | −50.41510 | 0.169 | 0.0000 |
| VASP | r2scan+rvv10 (spin) | 600 | Be4V2 | 9.619 | 10 | −50.41172 | 0.085 | 0.0000 |
| VASP | r2scan+rvv10 | 500 | Be4V2 | 9.580 | 22 | −50.37070 |  | 0.0000 |
| VASP | r2scan+rvv10 (spin) | 500 | Be4V2 | 9.580 | 22 | −50.37070 |  | 0.0000 |
| VASP | r2scan+rvv10 (spin) | 500 | Be4V2 | 9.580 | 22 | −50.37056 |  | 0.0000 |
| VASP | r2scan+rvv10 (spin) | 500 | Be8V4 | 9.580 | 35 | −100.76562 |  | 0.0377 |
| VASP | r2scan+rvv10 (spin) | 500 | Be4V2 | 9.580 | 29 | −50.37573 |  | 0.0000 |
| VASP | r2scan+rvv10 (spin) | 500 | Be4V2 | 9.580 | 29 | −50.37575 |  | 0.0000 |
| VASP | r2scan+rvv10 (spin) | 600 | Be8V4 | 9.580 | 58 | −100.81720 | 0.545 | 0.0279 |
| VASP | r2scan+rvv10 (spin) | 500 | Cu2V3 | 12.562 | 14 | −68.39778 |  | 0.0456 |
| VASP | r2scan+rvv10 | 600 | Cu2V3 | 12.430 | 20 | −68.43705 | −0.014 | 0.0044 |
| VASP | r2scan+rvv10 (spin) | 500 | Cu2V3 | 12.430 | 60 | −68.40823 |  | 0.0631 |
| VASP | r2scan+rvv10 | 500 | Cu2V3 | 12.430 | 60 | −68.40822 |  | 0.0671 |
| VASP | r2scan+rvv10 (spin) | 500 | Cu2V3 | 12.430 | 60 | −68.40823 |  | 0.0642 |
| VASP | r2scan+rvv10 (spin) | 500 | Cu4V6 | 12.430 | 62 | −136.82995 |  | 0.0770 |
| VASP | r2scan+rvv10 | 500 | Cu2V3 | 12.430 | 65 | −68.41148 |  | 0.0750 |
| VASP | r2scan+rvv10 (spin) | 500 | Cu2V3 | 12.430 | 60 | −68.40823 |  | 0.0648 |
| VASP | r2scan+rvv10 | 600 | Cu2V3 | 12.430 | 87 | −68.43450 | 0.002 | 0.0864 |
| VASP | r2scan+rvv10 (spin) | 500 | V2I4 | 36.596 | 9 | −133.95040 |  | 0.0445 |
| VASP | r2scan+rvv10 (spin) | 600 | V2I4 | 32.627 | 7 | −134.07146 | 0.084 | 0.0127 |
| VASP | r2scan+rvv10 (spin) | 600 | V2I4 | 32.549 | 7 | −134.07212 | −0.013 | 0.0010 |
| VASP | r2scan+rvv10 | 500 | V2I4 | 32.549 | 9 | −129.64579 |  | 0.2904 |
| VASP | r2scan+rvv10 (spin) | 500 | V2I4 | 32.549 | 9 | −134.05264 |  | 0.0145 |
| VASP | r2scan+rvv10 (spin) | 500 | V2I4 | 32.549 | 9 | −134.05116 |  | 0.0156 |
| VASP | r2scan+rvv10 (spin) | 500 | V4I8 | 32.549 | 13 | −268.10169 |  | 0.0932 |
| VASP | r2scan+rvv10 (spin) | 500 | V2I4 | 32.549 | 18 | −134.05429 |  | 0.0140 |
| VASP | r2scan+rvv10 (spin) | 500 | V4I8 | 32.549 | 6 | −268.09603 |  | 0.0906 |
| VASP | r2scan+rvv10 (spin) | 600 | V4I8 | 32.234 | 6 | −268.16282 | 0.014 | 0.0036 |
| VASP | r2scan+rvv10 (spin) | 600 | V4I8 | 32.234 | 24 | −268.20759 | −0.003 | 0.0087 |
| VASP | r2scan+rvv10 (spin) | 500 | V2I4 | 36.596 | 20 | −133.95155 |  | 0.0441 |
| VASP | r2scan+rvv10 (spin) | 500 | V2I4 | 36.596 | 20 | −133.95133 |  | 0.0439 |
| VASP | r2scan+rvv10 (spin) | 500 | V4I8 | 36.596 | 12 | −267.88289 |  | 0.1183 |
| VASP | r2scan+rvv10 (spin) | 500 | V4Cu2 | 12.609 | 22 | −84.06252 |  | 0.1065 |
| VASP | r2scan+rvv10 (spin) | 600 | V4Cu2 | 12.474 | 38 | −84.14074 | 0.136 | 0.0122 |
| VASP | r2scan+rvv10 | 500 | V4Cu2 | 12.474 | 105 | −84.08186 |  | 0.0150 |
| VASP | r2scan+rvv10 (spin) | 500 | V4Cu2 | 12.474 | 105 | −84.09108 |  | 0.0242 |
| VASP | r2scan+rvv10 (spin) | 500 | V4Cu2 | 12.474 | 105 | −84.08186 |  | 0.0155 |
| VASP | r2scan+rvv10 (spin) | 500 | V4Cu2 | 12.474 | 105 | −84.09108 |  | 0.0212 |
| VASP | r2scan+rvv10 (spin) | 500 | V4Cu2 | 12.474 | 105 | −84.08185 |  | 0.0150 |
| VASP | r2scan+rvv10 (spin) | 600 | V4Cu2 | 12.474 | 176 | −84.12573 | 0.240 | 0.0332 |
| VASP | r2scan+rvv10 (spin) | 500 | V1I2 | 35.786 | 18 | −66.98094 |  | 0.0319 |
| VASP | r2scan+rvv10 (spin) | 600 | V1I2 | 32.606 | 13 | −67.04196 | 0.003 | 0.0015 |
| VASP | r2scan+rvv10 (spin) | 600 | V1I2 | 32.809 | 14 | −67.03104 | −0.002 | 0.0024 |
| VASP | r2scan+rvv10 | 500 | V1I2 | 32.809 | 21 | −64.83138 |  | 0.2851 |
| VASP | r2scan+rvv10 (spin) | 500 | V1I2 | 32.809 | 21 | −67.02573 |  | 0.0161 |
| VASP | r2scan+rvv10 (spin) | 500 | V2I4 | 32.809 | 13 | −134.04841 |  | 0.0964 |
| VASP | r2scan+rvv10 (spin) | 500 | V2I4 | 32.809 | 12 | −134.04978 |  | 0.0155 |
| VASP | r2scan+rvv10 (spin) | 500 | V1I2 | 32.809 | 21 | −67.02490 |  | 0.0157 |
| VASP | r2scan+rvv10 (spin) | 500 | V2I4 | 32.809 | 20 | −134.04928 |  | 0.0971 |
| VASP | r2scan+rvv10 (spin) | 500 | V1I2 | 32.809 | 26 | −67.02521 |  | 0.0164 |
| VASP | r2scan+rvv10 (spin) | 500 | V2I4 | 32.809 | 13 | −134.05037 |  | 0.0962 |
| VASP | r2scan+rvv10 (spin) | 500 | V1I2 | 32.809 | 25 | −67.02569 |  | 0.0162 |
| VASP | r2scan+rvv10 (spin) | 600 | V2I4 | 32.381 | 7 | −134.07552 | 0.009 | 0.0030 |
| VASP | r2scan+rvv10 (spin) | 600 | V2I4 | 32.381 | 36 | −134.10456 | −0.018 | 0.0148 |
| VASP | r2scan+rvv10 (spin) | 500 | V1I2 | 35.786 | 44 | −66.98300 |  | 0.0337 |
| VASP | r2scan+rvv10 (spin) | 500 | V2I4 | 35.786 | 28 | −133.95779 |  | 0.1109 |
| VASP | r2scan+rvv10 (spin) | 500 | V1I2 | 35.786 | 50 | −66.98311 |  | 0.0338 |
